# Inelastic neutron scattering: Mg3TeI10, polymorph S5

The nominal charges in Mg3TeI10 are Mg +2, Te +4 and I -1.

Inelastic neutron scattering of polymorph S5: peaks of a powder's coherent one-phonon spectrum at 20 K, from the learned potential's phonons, averaged over Q from 2 to 10 1/Å
A peak is a bin, 0.45 meV wide, that stands over three combined standard errors above the dip between it and any higher one. The search starts after the first bin that lies wholly above 0.1 THz, and at most the ten highest are listed.
| Energy (meV) | THz | S (fm² per meV and atom) | Standard error of S over ten batches of directions |
| --- | --- | --- | --- |
| 4.3 | 1.03 | 0.2316 | ±0.0122 |
| 6.1 | 1.46 | 0.2527 | ±0.0064 |
| 8.7 | 2.11 | 0.2615 | ±0.0065 |
| 11.4 | 2.76 | 0.1054 | ±0.0034 |
| 13.2 | 3.20 | 0.1138 | ±0.0021 |
| 14.1 | 3.41 | 0.0360 | ±0.0015 |
| 21.7 | 5.26 | 0.2211 | ±0.0041 |
| 24.9 | 6.01 | 0.0842 | ±0.0040 |
| 29.4 | 7.10 | 0.0598 | ±0.0016 |

Limits and warnings
The bars cover the sampling alone. Incoherent scattering, absorption, scattering by several phonons and the modes' widths are left out, as is which Q and E an instrument can reach.
With the force constants interpolated between the supercell's own wave vectors, S5 has imaginary modes down to 0.19i THz, which are left out of any sum that meets them. At q = (0, 0, 1/2) in the conventional cell's reciprocal axes, interpolation gives 0.19i THz, and a supercell that holds that wave vector gives 0.33 THz. So that mode is an artefact of the interpolation.
In S5 45% of the rms force at 600 K isn't harmonic, so its values at that temperature and above are rough.
No separate long-range electric term is added to the phonons, so the splitting of longitudinal from transverse optical modes is missing at Γ and rough near it.

Wall time and hardware
The phonons, the pair distributions and the neutron spectra together, in the learned potential, for S5 (28 atoms in the cell): 11 s on one H100 and 20 CPU cores, both shared with up to five other calculations.
